# Adsorption in HSE06 for F1-1: Er3Bi8Sb

Its self-consistent runs, the preliminary ones and those for corrections included. Energies and band edges depend on the cutoff and k-points, and different programs and functionals share no zero. A gap that is reported also takes in k-points off these meshes
| Program | Functional | Cutoff (eV) | Cell | Å³/atom | k-points | Energy (eV) | Band edges on its mesh (eV) | Pressure (GPa) | Largest force (eV/Å) |
| --- | --- | --- | --- | --- | --- | --- | --- | --- | --- |
| Our DFT code | pbesol (4f in the core) | 500 | Er6Bi16Sb2 | 30.759 | 9 | −258518.41285 |  | −1.079 | 0.1544 |
| Our DFT code | pbesol (4f in the core) | 500 | Er6Bi16Sb2 | 29.798 | 20 | −258518.55615 |  | 0.007 | 0.0031 |
| Our DFT code | pbesol (4f in the core) | 500 | Er6Bi16Sb2 | 29.804 | 20 | −258518.55617 |  | −0.000 | 0.0005 |
| Our DFT code | pbesol (4f in the core) | 500 | Er6Bi16Sb2 | 29.814 | 46 | −258518.58601 |  | −0.001 | 0.0089 |
| Our DFT code | pbesol (4f in the core) | 500 | Bi32Er12Sb4 | 74.525 | 8 | −517027.28044 |  | −0.155 | 0.4845 |
| Our DFT code | pbesol (4f in the core) | 500 | Bi32Er12Sb4O1H1 | 71.544 | 4 | −517605.61320 |  | −0.251 | 0.8486 |
| Our DFT code | pbesol (4f in the core) | 500 | Bi32Er12Sb4O1H1 | 71.544 | 4 | −517605.01098 |  | −0.227 | 1.7877 |
| Our DFT code | pbesol (4f in the core) | 500 | Bi32Er12Sb4O1H1 | 71.544 | 4 | −517605.66602 |  | −0.213 | 0.8986 |
| Our DFT code | pbesol (4f in the core) | 500 | Bi32Er12Sb4O1H1 | 71.544 | 4 | −517605.63852 |  | −0.230 | 0.8237 |
| Our DFT code | pbesol (4f in the core) | 500 | Bi32Er12Sb4O1H1 | 71.544 | 8 | −517605.71632 |  | −0.220 | 0.8859 |
| Our DFT code | pbesol (4f in the core) | 500 | Bi32Er12Sb4 | 74.525 | 4 | −517027.22606 |  | −0.152 | 0.5262 |
| Our DFT code | pbesol (4f in the core) | 500 | Bi32Er12Sb4 | 74.525 | 4 | −517027.22420 |  | −0.147 | 0.5044 |
| Our DFT code | pbesol (4f in the core) | 500 | Bi32Er12Sb4C1O1 | 71.544 | 4 | −517833.87744 |  | −0.164 | 1.1968 |
| Our DFT code | pbesol (4f in the core) | 500 | Bi32Er12Sb4C1O1 | 71.544 | 4 | −517833.59022 |  | −0.141 | 1.4711 |
| Our DFT code | pbesol (4f in the core) | 500 | Bi32Er12Sb4C1O1 | 71.544 | 4 | −517833.58297 |  | −0.159 | 1.1702 |
| Our DFT code | pbesol (4f in the core) | 500 | Bi32Er12Sb4C1O1 | 71.544 | 4 | −517833.98010 |  | −0.164 | 0.5200 |
| Our DFT code | pbesol (4f in the core) | 500 | Bi32Er12Sb4C1O1 | 71.544 | 4 | −517833.98650 |  | −0.156 | 0.5172 |
| Our DFT code | pbesol (4f in the core) | 500 | Bi32Er12Sb4C1O1 | 71.544 | 8 | −517834.02852 |  | −0.163 | 0.4853 |
| Our DFT code | pbesol | 500 | O1H2 | 650.000 | 1 | −592.14845 | −7.1168 −0.8350 | −0.000 | 0.0027 |
| Our DFT code | pbesol | 500 | H2 | 975.000 | 1 | −31.22201 | −10.1241 −0.0913 | −0.000 | 0.0100 |
| Our DFT code | pbesol | 500 | O1C1 | 975.000 | 1 | −805.43354 | −8.8722 −1.9382 | 0.000 | 0.0041 |
| Our DFT code | hse06+d4 (4f in the core) | 420 | Bi32Er12Sb4 | 74.525 | 4 | −414730.84641 |  |  | 0.6259 |
| Our DFT code | hse06+d4 (4f in the core) | 420 | Bi32Er12Sb4O1H1 | 71.544 | 4 | −415282.70084 |  |  | 1.1528 |
| Our DFT code | pbesol (4f in the core) | 500 | Bi32Er12Sb4O1H1 | 71.544 | 4 | −517605.66602 |  |  | 0.8987 |
| Our DFT code | pbesol (4f in the core) | 500 | Bi32Er12Sb4O1H1 | 71.544 | 8 | −517605.71632 |  |  | 0.8859 |
| Our DFT code | pbesol (4f in the core) | 500 | Bi32Er12Sb4 | 74.525 | 4 | −517027.22420 |  |  | 0.5044 |
| Our DFT code | pbesol (4f in the core) | 500 | Bi32Er12Sb4 | 74.525 | 8 | −517027.28044 |  |  | 0.4845 |
| Our DFT code | hse06+d4 | 420 | O1H2 | 650.000 | 1 | −565.74098 | −8.6028 −0.6349 |  | 0.6699 |
| Our DFT code | hse06+d4 | 420 | H2 | 975.000 | 1 | −31.79347 | −11.4718 −0.0809 |  | 0.4804 |
| Our DFT code | hse06+d4 (4f in the core) | 420 | Bi32Er12Sb4C1O1 | 71.544 | 4 | −415490.77841 |  |  | 1.1572 |
| Our DFT code | pbesol (4f in the core) | 500 | Bi32Er12Sb4C1O1 | 71.544 | 4 | −517833.98650 |  |  | 0.5172 |
| Our DFT code | pbesol (4f in the core) | 500 | Bi32Er12Sb4C1O1 | 71.544 | 8 | −517834.02852 |  |  | 0.4853 |
| Our DFT code | hse06+d4 | 420 | O1C1 | 975.000 | 1 | −758.97544 | −10.1778 −1.1239 |  | 0.4551 |

Further known sources of error: the PAW files or their frozen cores; the slab's atoms that were held still.
